# Charges and bonding: Na2Li2TiSiF12, polymorph F2

Calculated with VASP (r²SCAN+rVV10, r²SCAN and HSE06).

The nominal charges in Na2Li2TiSiF12 are Na +1, Li +1, Ti +4, Si +4 and F -1.

Charges and bonding of Na2Li2TiSiF12 in polymorph F2
Structure: S19 (C2), 54 atoms, standing for 98% of the weight at 300 K
That share includes any other orderings that were assigned to it
Method: Bader basins of the density in r²SCAN with rVV10, by critic2

Bader charges (e) and basin volumes (Å³), as each element's mean (± is the change with lighter settings and to HSE06, and at least 0.01)
Na: +0.91 ± 0.01, nominal charge +1, volume 8.1
Li: +0.92 ± 0.01, nominal charge +1, volume 2.8
Ti: +2.53 ± 0.08, nominal charge +4, volume 6.5
Si: +3.34 ± 0.02, nominal charge +4, volume 2.4
F: -0.79 ± 0.01, nominal charge -1, volume 14.4, sites from -0.86 to -0.72
Nominal charges are assumed with the formula, for every polymorph alike, and need not be this structure's oxidation states

Hirshfeld charges (e), as each element's mean
Na +0.28, Li +0.19, Ti +0.71, Si +0.45, F -0.18

Least density on the line between neighbours (e/Å³), as a mean, with their mean distance and the ELF there
Ti–F: 0.81 at 1.87 Å, ELF 0.18
Si–F: 0.79 at 1.70 Å, ELF 0.70
Li–F: 0.14 at 1.99 Å, ELF 0.01
Na–F: 0.13 at 2.28 Å, ELF 0.01
Only the outer shell of Si counts in this ELF, which raises it beside that element even where a bond is ionic. A high value there doesn't show covalent bonding.

Range of the smooth density's electrostatic energy at the nuclei, among each element's sites (eV; not core levels: no exchange, correlation or one-centre terms)
Na 0.00, Li 0.10, Ti 0.04, Si 0.03, F 0.10

Wall time and hardware
Rough PBE steps, only to start the orbitals (for the charges), in VASP at 600 eV, 54 atoms of S19 (C2), 19 k-points, 230 bands: 645 s on 16 CPU cores (Intel(R) Xeon(R) Processor)
r²SCAN+rVV10, self-consistent (for the charges), in VASP at 600 eV, 54 atoms of S19 (C2), 19 k-points, 230 bands: 783 s on 16 CPU cores (Intel(R) Xeon(R) Processor)
r²SCAN+rVV10, ELF of converged orbitals (for the charges), in VASP at 600 eV, 54 atoms of S19 (C2), 19 k-points, 232 bands: 17 s on 16 CPU cores (Intel(R) Xeon(R) Processor)
Rough PBE steps, only to start the orbitals (for the charges' error bars), in VASP at 500 eV, 54 atoms of S19 (C2), 4 k-points, 240 bands: 24 s on 60 CPU cores (AMD EPYC)
r²SCAN, self-consistent (for the charges' error bars), in VASP at 500 eV, 54 atoms of S19 (C2), 4 k-points, 240 bands: 35 s on 60 CPU cores (AMD EPYC)
HSE06, self-consistent from converged r²SCAN orbitals (for the charges' error bars), in VASP at 500 eV, 54 atoms of S19 (C2), 4 k-points, 195 bands: 582 s on 60 CPU cores (AMD EPYC)
Bader basins in critic2, 54 atoms of S19 (C2), grid 144×144×180: 9.6 s with 16 CPU threads (Intel(R) Xeon(R) Processor)
Hirshfeld charges in critic2, 54 atoms of S19 (C2), grid 144×144×180: 33.7 s with 16 CPU threads (Intel(R) Xeon(R) Processor)
